# Searches of neighbouring compositions: Cs2KZn6H12Au3N6O30

DFT here is VASP in r²SCAN+rVV10. “The potential” is a learned interatomic potential.

CsH4AuO4, as DFT relaxed it:
C2/m; a 4.135, b 8.919, c 6.744, α 90.0, β 92.4, γ 90.0
Cs 2d 0.500 0.000 0.500
H 8j 0.640 0.272 0.189
Au 2a 0.000 0.000 0.000
O 8j 0.039 0.156 0.791
Cs has 12 O at 3.12–3.64 Å; H has 1 O at 0.99 Å; Au has 4 O at 1.99 Å.

The relaxation of CsH4AuO4 on the coarser k-mesh, printed by the script:
step   energy/eV  volume/Å³  force/(eV/Å)  pressure/GPa  cycles
   1  -122.91582    125.347        0.2963         0.853       8
   2  -122.91452    122.854        0.3021         1.552      11
   3  -122.93142    124.251        0.0245         0.005      10
   4   -122.9318    124.257        0.0096        -0.057       9

VASP's OSZICAR for CsH4AuO4, on the final 6×5×4 k-mesh:
       N       E                     dE             d eps       ncg     rms          rms(c)
DAV:   1    -0.122923415533E+03   -0.12292E+03   -0.12939E+00  6751   0.148E+01    0.374E+00
DAV:   2    -0.122931950290E+03   -0.85348E-02   -0.11336E-01  8040   0.305E+00    0.285E+00
DAV:   3    -0.122932163707E+03   -0.21342E-03   -0.12773E-02  8122   0.221E+00    0.367E-01
DAV:   4    -0.122931855702E+03    0.30801E-03   -0.47830E-03  8088   0.100E+00    0.252E-01
DAV:   5    -0.122931724739E+03    0.13096E-03   -0.62858E-04  8888   0.327E-01    0.776E-02
DAV:   6    -0.122931747505E+03   -0.22765E-04   -0.15583E-04  8000   0.105E-01    0.501E-02
DAV:   7    -0.122931754886E+03   -0.73816E-05   -0.10792E-05  6904   0.663E-02    0.136E-02
DAV:   8    -0.122931752712E+03    0.21740E-05   -0.26708E-06  4584   0.418E-02
   1 F= -.12293175E+03 E0= -.12293175E+03  d E =-.262342E-93

KH4AuO4, as DFT relaxed it:
C2/m; a 3.676, b 9.305, c 6.293, α 90.0, β 93.1, γ 90.0
K 2c 0.000 0.000 0.500
H 8j 0.627 0.223 0.206
Au 2b 0.500 0.000 0.000
O 8j 0.446 0.146 0.227
K has 8 O at 2.79–2.93 Å; H has 1 O at 0.99 Å; Au has 4 O at 1.99 Å.

The relaxation of KH4AuO4 on the coarser k-mesh, printed by the script:
step   energy/eV  volume/Å³  force/(eV/Å)  pressure/GPa  cycles
   1  -104.70047    108.954        0.3222         0.918       8
   2  -104.70166    106.788        0.3307         1.668      10
   3  -104.71736    107.467         0.035          0.01      10
   4  -104.71761    107.468        0.0067        -0.081      10

VASP's OSZICAR for KH4AuO4, on the final 7×5×4 k-mesh:
       N       E                     dE             d eps       ncg     rms          rms(c)
DAV:   1    -0.104718633906E+03   -0.10472E+03   -0.11127E+00  8204   0.158E+01    0.440E+00
DAV:   2    -0.104716742084E+03    0.18918E-02   -0.10028E-01 11016   0.419E+00    0.233E+00
DAV:   3    -0.104717255831E+03   -0.51375E-03   -0.82220E-03 10284   0.120E+00    0.852E-01
DAV:   4    -0.104717515250E+03   -0.25942E-03   -0.10856E-03 10128   0.282E-01    0.925E-02
DAV:   5    -0.104717448772E+03    0.66477E-04   -0.21200E-04 10596   0.262E-01    0.425E-02
DAV:   6    -0.104717460975E+03   -0.12203E-04   -0.33023E-05  9928   0.996E-02    0.259E-02
DAV:   7    -0.104717462135E+03   -0.11598E-05   -0.19412E-06  5860   0.369E-02
   1 F= -.10471746E+03 E0= -.10471746E+03  d E =-.151732E-43

Zn2H5NO7, as DFT relaxed it:
P1; a 3.182, b 5.389, c 8.319, α 104.0, β 93.3, γ 92.3
Zn 0.118 0.013 0.693
Zn 0.631 0.631 0.852
H 0.602 0.648 0.533
H 0.659 0.233 0.917
H 0.051 0.229 0.425
H 0.980 0.932 0.376
H 0.175 0.941 0.033
N 0.800 0.462 0.216
O 0.695 0.646 0.158
O 0.640 0.262 0.804
O 0.131 0.072 0.457
O 0.741 0.236 0.132
O 0.970 0.506 0.361
O 0.157 0.844 0.918
O 0.596 0.759 0.644
Zn has 4 or 6 O at 1.93–2.27 Å; H has 1 O at 0.97–0.98 Å; N has 3 O at 1.25–1.26 Å.

The relaxation of Zn2H5NO7 on the coarser k-mesh, printed by the script:
step  energy/eV  volume/Å³  force/(eV/Å)  pressure/GPa  cycles
   1  -99.39461    140.126        0.2541          0.11       7
   2  -99.39894    137.341        0.2165         0.953      12
   3  -99.40404    137.976        0.1052        -0.165      10
   4  -99.40259    138.147        0.1175        -0.364      12
   5  -99.40464    138.255         0.049        -0.262      13
   6  -99.40387    137.881        0.1259        -0.077      10
   7   -99.4053    137.948        0.0109        -0.128       9

VASP's OSZICAR for Zn2H5NO7, on the final 7×5×3 k-mesh:
       N       E                     dE             d eps       ncg     rms          rms(c)
DAV:   1    -0.994899166374E+02   -0.99490E+02   -0.28027E+00  9560   0.505E+01    0.188E+00
DAV:   2    -0.994017636974E+02    0.88153E-01   -0.79716E-01  9712   0.399E+01    0.490E-01
DAV:   3    -0.994071028270E+02   -0.53391E-02   -0.55399E-02  9992   0.276E+00    0.273E-01
DAV:   4    -0.994061234677E+02    0.97936E-03   -0.26983E-03 11280   0.275E+00    0.112E-01
DAV:   5    -0.994058712329E+02    0.25223E-03   -0.14240E-03 10392   0.514E-01    0.284E-02
DAV:   6    -0.994058612505E+02    0.99824E-05   -0.15496E-04 11392   0.176E-01    0.164E-02
DAV:   7    -0.994058634544E+02   -0.22039E-05   -0.55118E-06  6272   0.735E-02
   1 F= -.99405863E+02 E0= -.99405863E+02  d E =-.401375E-13

Zn3H5NO8, as DFT relaxed it:
P1; a 5.464, b 5.464, c 6.852, α 91.8, β 91.1, γ 119.6
Zn 0.519 0.338 0.006
Zn 0.816 0.984 0.011
Zn 0.165 0.635 0.011
H 0.809 0.320 0.716
H 0.500 0.621 0.715
H 0.192 0.287 0.284
H 0.466 0.014 0.283
H 0.887 0.706 0.285
N 0.145 0.960 0.627
O 0.858 0.678 0.144
O 0.174 0.309 0.146
O 0.489 0.994 0.146
O 0.492 0.646 0.854
O 0.830 0.308 0.854
O 0.169 0.984 0.813
O 0.940 0.747 0.549
O 0.327 0.149 0.530
Zn has 6 O at 2.03–2.38 Å; H has 1 O at 0.96–0.97 Å; N has 3 O at 1.24–1.28 Å.

The relaxation of Zn3H5NO8 on the coarser k-mesh, printed by the script:
step   energy/eV  volume/Å³  force/(eV/Å)  pressure/GPa  cycles
   1  -116.82263    180.201        0.2903         0.235      11
   2  -116.82672    176.619        0.3015             1      12
   3  -116.83219    177.584        0.0275        -0.016      11
   4  -116.83211    177.688        0.0182        -0.035      11

VASP's OSZICAR for Zn3H5NO8, on the final 5×5×4 k-mesh:
       N       E                     dE             d eps       ncg     rms          rms(c)
DAV:   1    -0.116964731962E+03   -0.11696E+03   -0.38420E+00 11840   0.534E+01    0.227E+00
DAV:   2    -0.116828792418E+03    0.13594E+00   -0.10384E+00 11216   0.420E+01    0.552E-01
DAV:   3    -0.116834970407E+03   -0.61780E-02   -0.78223E-02 12752   0.336E+00    0.318E-01
DAV:   4    -0.116832674556E+03    0.22959E-02   -0.42232E-03 14080   0.273E+00    0.144E-01
DAV:   5    -0.116832146131E+03    0.52843E-03   -0.26607E-03 12776   0.592E-01    0.510E-02
DAV:   6    -0.116832159826E+03   -0.13695E-04   -0.50767E-04 12816   0.625E-01    0.259E-02
DAV:   7    -0.116832181206E+03   -0.21380E-04   -0.73974E-05 11472   0.222E-01    0.103E-02
DAV:   8    -0.116832183300E+03   -0.20938E-05   -0.27697E-06  6856   0.581E-02
   1 F= -.11683218E+03 E0= -.11683218E+03  d E =-.943966E-28

KAuO2, as DFT relaxed it:
Pmmm; a 3.017, b 3.512, c 5.797, α 90.0, β 90.0, γ 90.0
K 1g 0.000 0.500 0.500
Au 1a 0.000 0.000 0.000
O 2s 0.500 0.000 0.770
K has 8 O at 2.79 Å; Au has 4 O at 2.01 Å.

The relaxation of KAuO2 on the coarser k-mesh, printed by the script:
step  energy/eV  volume/Å³  force/(eV/Å)  pressure/GPa  cycles
   1  -72.84864     63.654        0.0593        -1.049       8
   2    -72.857     62.387         0.064        -0.118      11
   3   -72.8617     61.435        0.0064         0.109       9

VASP's OSZICAR for KAuO2, on the final 8×7×4 k-mesh:
       N       E                     dE             d eps       ncg     rms          rms(c)
DAV:   1    -0.728804565487E+02   -0.72880E+02   -0.72518E-01  5976   0.130E+01    0.535E+00
DAV:   2    -0.728614296654E+02    0.19027E-01   -0.78012E-02  8944   0.527E+00    0.238E+00
DAV:   3    -0.728612420436E+02    0.18762E-03   -0.89590E-03  8912   0.180E+00    0.147E+00
DAV:   4    -0.728608609843E+02    0.38106E-03   -0.16973E-03  8136   0.577E-01    0.150E-01
DAV:   5    -0.728608390845E+02    0.21900E-04   -0.23766E-04  8392   0.152E-01    0.108E-01
DAV:   6    -0.728608471481E+02   -0.80636E-05   -0.30749E-05  7592   0.867E-02    0.382E-02
DAV:   7    -0.728608403415E+02    0.68066E-05   -0.12850E-05  8968   0.821E-02    0.707E-03
DAV:   8    -0.728608405636E+02   -0.22208E-06   -0.29553E-06  5152   0.975E-03
   1 F= -.72860841E+02 E0= -.72860841E+02  d E =-.841302E-19

CsAuO2, as DFT relaxed it:
Cmcm; a 4.938, b 12.680, c 6.046, α 90.0, β 90.0, γ 90.0
Cs 4c 0.000 0.697 0.250
Au 4c 0.500 0.502 0.750
O 8f 0.000 0.896 0.995
Cs has 6 O at 2.96–3.11 Å; Au has 4 O at 2.01 Å.

The relaxation of CsAuO2 on the coarser k-mesh, printed by the script:
step   energy/eV  volume/Å³  force/(eV/Å)  pressure/GPa  cycles
   1  -181.60076    197.956        0.1151        -0.858       9
   2  -181.61632    193.995        0.1128        -0.411      10
   3  -181.62323    190.217        0.0076        -0.053      10
   4  -181.62313    189.269        0.0027         0.043      10

VASP's OSZICAR for CsAuO2, on the final 5×4×4 k-mesh:
       N       E                     dE             d eps       ncg     rms          rms(c)
DAV:   1    -0.181620553643E+03   -0.18162E+03   -0.21118E+00  5130   0.182E+01    0.728E+00
DAV:   2    -0.181622436143E+03   -0.18825E-02   -0.11558E-01  6640   0.454E+00    0.406E+00
DAV:   3    -0.181622134424E+03    0.30172E-03   -0.15342E-02  6514   0.170E+00    0.936E-01
DAV:   4    -0.181622480702E+03   -0.34628E-03   -0.40477E-03  6192   0.559E-01    0.260E-01
DAV:   5    -0.181622477832E+03    0.28704E-05   -0.13130E-03  6448   0.546E-01    0.955E-02
DAV:   6    -0.181622423947E+03    0.53885E-04   -0.37610E-04  5896   0.296E-01    0.371E-02
DAV:   7    -0.181622430802E+03   -0.68555E-05   -0.19184E-05  5184   0.507E-02    0.582E-03
DAV:   8    -0.181622429303E+03    0.14994E-05   -0.15428E-06  3280   0.211E-02
   1 F= -.18162243E+03 E0= -.18162243E+03  d E =-.322596E-75

CsNO2, as DFT relaxed it:
P3121; a 5.851, b 5.851, c 7.774, α 90.0, β 90.0, γ 120.0
Cs 3a 0.000 0.702 0.667
N 3b 0.682 0.000 0.833
O 6c 0.889 0.512 0.051
Cs has 8 O at 3.06–3.42 Å; N has 2 O at 1.26 Å.

The relaxation of CsNO2 on the coarser k-mesh, printed by the script:
step   energy/eV  volume/Å³  force/(eV/Å)  pressure/GPa  cycles
   1  -152.82241    240.574        0.1819        -0.623       9
   2  -152.84211    235.794         0.193        -0.237      11
   3   -152.8546    229.798        0.0229         0.056      11
   4  -152.85494    230.456        0.0165        -0.062      11

VASP's OSZICAR for CsNO2, on the final 5×5×3 k-mesh:
       N       E                     dE             d eps       ncg     rms          rms(c)
DAV:   1    -0.152850934774E+03   -0.15285E+03   -0.17950E+00  1720   0.155E+01    0.216E+00
DAV:   2    -0.152856104378E+03   -0.51696E-02   -0.95863E-02  1896   0.206E+00    0.162E+00
DAV:   3    -0.152854781291E+03    0.13231E-02   -0.10224E-02  2256   0.870E-01    0.350E-01
DAV:   4    -0.152855198808E+03   -0.41752E-03   -0.39213E-03  1920   0.360E-01    0.179E-01
DAV:   5    -0.152855216376E+03   -0.17568E-04   -0.31689E-04  2264   0.223E-01    0.551E-02
DAV:   6    -0.152855229956E+03   -0.13580E-04   -0.14325E-04  1920   0.707E-02    0.421E-02
DAV:   7    -0.152855225534E+03    0.44219E-05   -0.40892E-06  1208   0.224E-02    0.114E-02
DAV:   8    -0.152855216040E+03    0.94940E-05   -0.10253E-05  1496   0.211E-02    0.872E-03
DAV:   9    -0.152855216479E+03   -0.43863E-06   -0.23637E-06   984   0.179E-02
   1 F= -.15285522E+03 E0= -.15285522E+03  d E =-.250652E-18

KNO2, as DFT relaxed it:
Cm; a 6.583, b 5.616, c 4.080, α 90.0, β 114.0, γ 90.0
K 2a 0.506 0.500 0.043
N 2a 0.995 0.500 0.444
O 4b 0.083 0.311 0.603
K has 6 O at 2.70–2.83 Å; N has 2 O at 1.26 Å.

The relaxation of KNO2 on the coarser k-mesh, printed by the script:
step  energy/eV  volume/Å³  force/(eV/Å)  pressure/GPa  cycles
   1  -32.71247     70.483        0.1823        -0.108       7
   2  -32.71319     69.076        0.1913         0.245      10
   3  -32.71249     69.032        1.1023        -1.284      10
   4  -32.72334     69.507        0.2562         0.134       9
   5  -32.72514     69.558        0.1085        -0.184      10
   6  -32.72543     69.338        0.0588        -0.076      10
   7  -32.72586      69.03        0.0433         0.006      11
   8  -32.72641     68.633        0.0972        -0.021      11
   9  -32.72661     68.755        0.0438        -0.047      11
  10  -32.72675     68.747        0.0549        -0.032       8
  11  -32.72655     69.159        0.0424        -0.115      11
  12  -32.72674     68.888        0.0072        -0.059      10

VASP's OSZICAR for KNO2, on the final 6×6×6 k-mesh:
       N       E                     dE             d eps       ncg     rms          rms(c)
DAV:   1    -0.327256541778E+02   -0.32726E+02   -0.53079E-01  4464   0.903E+00    0.608E-01
DAV:   2    -0.327264407541E+02   -0.78658E-03   -0.27377E-02  7152   0.168E+00    0.460E-01
DAV:   3    -0.327265403303E+02   -0.99576E-04   -0.76240E-04  6496   0.278E-01    0.255E-01
DAV:   4    -0.327266800430E+02   -0.13971E-03   -0.40629E-04  7064   0.187E-01    0.104E-01
DAV:   5    -0.327266861459E+02   -0.61029E-05   -0.32014E-05  6496   0.552E-02    0.447E-02
DAV:   6    -0.327266926417E+02   -0.64957E-05   -0.65812E-06  5560   0.239E-02    0.397E-03
DAV:   7    -0.327266922847E+02    0.35696E-06   -0.47322E-07  4248   0.808E-03
   1 F= -.32726692E+02 E0= -.32726692E+02  d E =-.838875E-16

CsH7O4, as DFT relaxed it:
P21/c; a 8.562, b 5.902, c 12.211, α 90.0, β 127.7, γ 90.0
Cs 4e 0.317 0.157 0.256
H 4e 0.619 0.142 0.106
H 4e 0.389 0.124 0.021
H 4e 0.077 0.183 0.872
H 4e 0.930 0.381 0.761
H 4e 0.146 0.658 0.094
H 4e 0.197 0.640 0.449
H 4e 0.157 0.977 0.488
O 4e 0.506 0.205 0.100
O 4e 0.004 0.330 0.861
O 4e 0.229 0.637 0.063
O 4e 0.195 0.974 0.890
Cs has 9 O at 3.05–3.62 Å; H has 1 O at 0.98–1.02 Å.

The relaxation of CsH7O4 on the coarser k-mesh, printed by the script:
step   energy/eV  volume/Å³  force/(eV/Å)  pressure/GPa  cycles
   1  -351.31416    498.449        0.1707        -0.163      10
   2  -351.32266    488.541        0.1827         0.286      12
   3  -351.33764    490.244        0.0405        -0.189      12
   4  -351.34137    489.194        0.0599        -0.207      10
   5  -351.34379    488.475        0.0239        -0.178      11

VASP's OSZICAR for CsH7O4, on the final 4×3×3 k-mesh:
       N       E                     dE             d eps       ncg     rms          rms(c)
DAV:   1    -0.351339569195E+03   -0.35134E+03   -0.32988E+00  4696   0.124E+01    0.296E+00
DAV:   2    -0.351348893166E+03   -0.93240E-02   -0.17283E-01  5584   0.157E+00    0.195E+00
DAV:   3    -0.351346088199E+03    0.28050E-02   -0.29404E-02  6120   0.998E-01    0.310E-01
DAV:   4    -0.351346224767E+03   -0.13657E-03   -0.11278E-02  5872   0.415E-01    0.212E-01
DAV:   5    -0.351345789026E+03    0.43574E-03   -0.12062E-03  6368   0.199E-01    0.704E-02
DAV:   6    -0.351345852501E+03   -0.63475E-04   -0.41536E-04  6008   0.680E-02    0.461E-02
DAV:   7    -0.351345897997E+03   -0.45497E-04   -0.27176E-05  4200   0.334E-02    0.227E-02
DAV:   8    -0.351345894923E+03    0.30742E-05   -0.12300E-05  3064   0.288E-02
   1 F= -.35134589E+03 E0= -.35134589E+03  d E =-.633246E-17

H2O, as DFT relaxed it:
Cmc21; a 4.372, b 7.630, c 7.105, α 90.0, β 90.0, γ 90.0
H 4a 0.500 0.663 0.302
H 4a 0.500 0.539 0.481
H 8b 0.182 0.767 0.517
O 4a 0.500 0.663 0.441
O 4a 0.000 0.831 0.564
H has 1 O at 0.99 Å.

The relaxation of H2O on the coarser k-mesh, printed by the script:
step  energy/eV  volume/Å³  force/(eV/Å)  pressure/GPa  cycles
   1  -63.08097    115.137          0.06         0.472       7
   2   -63.0848    117.455        0.0548          0.08      10
   3  -63.08532    117.942        0.0105        -0.114       9
   4  -63.08541    118.516        0.0128        -0.241       9

VASP's OSZICAR for H2O, on the final 6×6×3 k-mesh:
       N       E                     dE             d eps       ncg     rms          rms(c)
DAV:   1    -0.630840471023E+02   -0.63084E+02   -0.77635E-01  2688   0.952E+00    0.685E-01
DAV:   2    -0.630844323396E+02   -0.38524E-03   -0.19281E-02  3568   0.804E-01    0.375E-01
DAV:   3    -0.630847830672E+02   -0.35073E-03   -0.95577E-04  3184   0.193E-01    0.127E-01
DAV:   4    -0.630849670563E+02   -0.18399E-03   -0.28854E-04  3584   0.969E-02    0.163E-02
DAV:   5    -0.630849896168E+02   -0.22561E-04   -0.18580E-05  3344   0.360E-02    0.429E-03
DAV:   6    -0.630849916172E+02   -0.20003E-05   -0.23607E-06  2928   0.905E-03
   1 F= -.63084992E+02 E0= -.63084992E+02  d E =-.839638E-17

ZnH2O2, as DFT relaxed it:
P212121; a 4.782, b 5.058, c 8.504, α 90.0, β 90.0, γ 90.0
Zn 4a 0.072 0.647 0.124
H 4a 0.253 0.177 0.153
H 4a 0.036 0.637 0.842
O 4a 0.179 0.316 0.224
O 4a 0.885 0.614 0.920
Zn has 4 O at 1.94–1.97 Å; H has 1 O at 0.99 Å.

The relaxation of ZnH2O2 on the coarser k-mesh, printed by the script:
step   energy/eV  volume/Å³  force/(eV/Å)  pressure/GPa  cycles
   1  -133.25684    208.891        0.0558        -0.552       9
   2  -133.26302     204.74        0.0714         0.447      12
   3  -133.26655    205.702        0.0089         -0.07      13

VASP's OSZICAR for ZnH2O2, on the final 5×5×3 k-mesh:
       N       E                     dE             d eps       ncg     rms          rms(c)
DAV:   1    -0.133445928879E+03   -0.13345E+03   -0.25053E+00  4408   0.149E+01    0.260E+00
DAV:   2    -0.133267370938E+03    0.17856E+00   -0.54634E-01  4552   0.180E+01    0.676E-01
DAV:   3    -0.133266676502E+03    0.69444E-03   -0.45007E-02  5456   0.454E+00    0.352E-01
DAV:   4    -0.133267011788E+03   -0.33529E-03   -0.69081E-03  4768   0.128E+00    0.198E-01
DAV:   5    -0.133266904571E+03    0.10722E-03   -0.15756E-03  5104   0.813E-01    0.688E-02
DAV:   6    -0.133266788746E+03    0.11582E-03   -0.45313E-04  5192   0.280E-01    0.122E-02
DAV:   7    -0.133266789923E+03   -0.11767E-05   -0.72987E-06  2960   0.529E-02
   1 F= -.13326679E+03 E0= -.13326679E+03  d E =-.202502E-14

KAu2O4, as DFT relaxed it:
I41/a (origin choice 1); a 6.425, b 6.425, c 10.142, α 90.0, β 90.0, γ 90.0
K 4b 0.500 0.000 0.250
Au 8c 0.750 0.500 0.375
O 16f 0.740 0.646 0.204
K has 8 O at 2.75–2.79 Å; Au has 4 O at 1.97 Å.

The relaxation of KAu2O4 on the coarser k-mesh, printed by the script:
step   energy/eV  volume/Å³  force/(eV/Å)  pressure/GPa  cycles
   1  -268.37081    216.065        0.1081        -1.011      51
   2  -268.40243    211.759        0.1136        -0.068      12
   3  -268.41332    207.831        0.1357        -0.083      14
   4  -268.43491    209.918        0.0278         0.011      13
   5   -268.4358    209.316        0.0056         0.002      12

VASP's OSZICAR for KAu2O4, on the final 6×6×7 k-mesh:
       N       E                     dE             d eps       ncg     rms          rms(c)
DAV:   1    -0.268443813339E+03   -0.26844E+03   -0.11197E-05 32000   0.422E-02    0.213E-02
DAV:   2    -0.268443813511E+03   -0.17187E-06   -0.20898E-06 29896   0.180E-02    0.119E-02
DAV:   3    -0.268443813578E+03   -0.66670E-07   -0.10469E-06 29952   0.123E-02    0.176E-02
DAV:   4    -0.268443813427E+03    0.15071E-06   -0.61507E-07 29864   0.102E-02    0.165E-03
DAV:   5    -0.268443813457E+03   -0.30064E-07   -0.43668E-07 29768   0.769E-03
   1 F= -.26844381E+03 E0= -.26843196E+03  d E =-.237002E-01  mag=     2.0000

K3AuO3, as DFT relaxed it:
P21/c; a 6.201, b 12.148, c 6.680, α 90.0, β 92.9, γ 90.0
K 4e 0.825 0.982 0.337
K 4e 0.039 0.220 0.991
K 4e 0.440 0.708 0.155
Au 4e 0.330 0.509 0.664
O 4e 0.535 0.891 0.010
O 4e 0.833 0.894 0.695
O 4e 0.204 0.870 0.324
K has 5 O at 2.51–2.97 Å; Au has 4 O at 1.99–2.07 Å.

The relaxation of K3AuO3 on the coarser k-mesh, printed by the script:
step   energy/eV  volume/Å³  force/(eV/Å)  pressure/GPa  cycles
   1  -398.14331    513.124        0.1574            -1       9
   2   -398.1721    502.923        0.1598        -0.134      14
   3  -398.18247     502.55        0.0067         0.025      13

VASP's OSZICAR for K3AuO3, on the final 4×4×2 k-mesh:
       N       E                     dE             d eps       ncg     rms          rms(c)
DAV:   1    -0.398246700120E+03   -0.39825E+03   -0.58070E+00  9608   0.139E+01    0.659E+00
DAV:   2    -0.398191835331E+03    0.54865E-01   -0.36722E-01 10912   0.444E+00    0.316E+00
DAV:   3    -0.398189278540E+03    0.25568E-02   -0.91596E-02 11600   0.175E+00    0.212E+00
DAV:   4    -0.398189739391E+03   -0.46085E-03   -0.10272E-02 12136   0.683E-01    0.578E-01
DAV:   5    -0.398189586636E+03    0.15275E-03   -0.11306E-03 11304   0.408E-01    0.151E-01
DAV:   6    -0.398189537200E+03    0.49437E-04   -0.30121E-04 10944   0.105E-01    0.130E-01
DAV:   7    -0.398189545587E+03   -0.83874E-05   -0.17872E-04  9560   0.672E-02    0.277E-02
DAV:   8    -0.398189542512E+03    0.30748E-05   -0.94493E-06  5280   0.499E-02
   1 F= -.39818954E+03 E0= -.39818954E+03  d E =-.295885E-26

CsO2, as DFT relaxed it:
Immm; a 4.065, b 4.598, c 7.280, α 90.0, β 90.0, γ 90.0
Cs 2a 0.000 0.000 0.000
O 4i 0.500 0.500 0.092
Cs has 10 O at 2.97–3.14 Å; O–O contacts of 1.33 Å.

The relaxation of CsO2 on the coarser k-mesh, printed by the script:
step  energy/eV  volume/Å³  force/(eV/Å)  pressure/GPa  cycles
   1    -81.416    128.334        0.4566         1.781      20
   2  -81.41921    130.917          0.43         1.143      14
   3  -81.56191    138.835        0.5992        -0.752      19
   4  -81.60032    134.153        0.4849         0.966      12
   5  -81.62334     136.64        0.3216         0.274      12
   6  -81.62873    136.611        0.0718        -0.151      12
   7  -81.62949    136.529        0.0339        -0.054      13
   8  -81.63069     136.41        0.0787         0.008      11
   9  -81.63157    136.034        0.0625         0.027      11
  10  -81.63177    135.864        0.0222         0.036      10
  11  -81.63181    136.041        0.0075        -0.042      14

VASP's OSZICAR for CsO2, on the final 7×8×5 k-mesh:
       N       E                     dE             d eps       ncg     rms          rms(c)
DAV:   1     0.519037289541E+03    0.51904E+03   -0.18376E+04  8160   0.129E+03
DAV:   2    -0.118968653423E+02   -0.53093E+03   -0.51289E+03 14178   0.478E+02
DAV:   3    -0.938317468994E+02   -0.81935E+02   -0.79970E+02 12768   0.192E+02
DAV:   4    -0.967395553118E+02   -0.29078E+01   -0.28606E+01 13320   0.483E+01
DAV:   5    -0.968023850471E+02   -0.62830E-01   -0.62462E-01 12780   0.630E+00
DAV:   6    -0.968045324044E+02   -0.21474E-02   -0.21438E-02 13514   0.109E+00    0.110E+01
DAV:   7    -0.822449506896E+02    0.14560E+02   -0.15119E+00  9820   0.126E+01    0.853E+00
DAV:   8    -0.814611900670E+02    0.78376E+00   -0.35684E+00 13390   0.194E+01    0.454E+00
DAV:   9    -0.815748121032E+02   -0.11362E+00   -0.64633E-01 11016   0.509E+00    0.384E+00
DAV:  10    -0.815961683855E+02   -0.21356E-01   -0.47518E-01 11596   0.560E+00    0.154E+00
DAV:  11    -0.816228058140E+02   -0.26637E-01   -0.58073E-02 11772   0.182E+00    0.917E-01
DAV:  12    -0.816277232303E+02   -0.49174E-02   -0.32127E-02 11942   0.186E+00    0.425E-01
DAV:  13    -0.816305604359E+02   -0.28372E-02   -0.44233E-03 10210   0.622E-01    0.220E-01
DAV:  14    -0.816310299787E+02   -0.46954E-03   -0.14082E-03 11996   0.280E-01    0.135E-01
DAV:  15    -0.816311394935E+02   -0.10951E-03   -0.90693E-05 10818   0.714E-02    0.106E-01
DAV:  16    -0.816312166533E+02   -0.77160E-04   -0.68347E-05  9976   0.695E-02    0.413E-02
DAV:  17    -0.816312313947E+02   -0.14741E-04   -0.25612E-05 12066   0.436E-02    0.812E-03
DAV:  18    -0.816312304886E+02    0.90610E-06   -0.43533E-06 10036   0.154E-02
   1 F= -.81631230E+02 E0= -.81631178E+02  d E =-.104487E-03  mag=     2.0001

Cs3Au2O4, as DFT relaxed it:
C2; a 6.615, b 10.253, c 12.365, α 90.0, β 95.6, γ 90.0
Cs 4c 0.440 0.156 0.677
Cs 4c 0.450 0.847 0.832
Cs 2b 0.500 0.807 0.500
Cs 2a 0.500 0.214 0.000
Au 4c 0.943 0.995 0.763
Au 2b 0.500 0.441 0.500
Au 2a 0.500 0.566 0.000
O 4c 0.771 0.061 0.880
O 4c 0.709 0.923 0.675
O 4c 0.828 0.070 0.127
O 4c 0.871 0.936 0.346
Cs has 2 to 6 O at 2.72–3.31 Å; Au has 2 or 4 O at 1.95–2.08 Å.

The relaxation of Cs3Au2O4 on the coarser k-mesh, printed by the script:
step   energy/eV  volume/Å³  force/(eV/Å)  pressure/GPa  cycles
   1  -419.60716     427.96        0.2699         -1.02       9
   2  -419.63347    419.457        0.2735        -0.389      12
   3  -419.65874     417.12        0.0237          0.01      11
   4  -419.65898    417.272         0.002         0.004      14

VASP's OSZICAR for Cs3Au2O4, on the final 4×4×2 k-mesh:
       N       E                     dE             d eps       ncg     rms          rms(c)
DAV:   1    -0.419707481589E+03   -0.41971E+03   -0.49053E+00  5104   0.138E+01    0.605E+00
DAV:   2    -0.419662425879E+03    0.45056E-01   -0.31553E-01  5528   0.706E+00    0.485E+00
DAV:   3    -0.419659448727E+03    0.29772E-02   -0.71669E-02  5952   0.183E+00    0.342E+00
DAV:   4    -0.419659931879E+03   -0.48315E-03   -0.14203E-02  5584   0.103E+00    0.732E-01
DAV:   5    -0.419660014650E+03   -0.82771E-04   -0.28295E-03  5728   0.603E-01    0.226E-01
DAV:   6    -0.419659997145E+03    0.17505E-04   -0.65030E-04  5688   0.193E-01    0.192E-01
DAV:   7    -0.419660032693E+03   -0.35548E-04   -0.13987E-04  5232   0.813E-02    0.276E-02
DAV:   8    -0.419660028224E+03    0.44687E-05   -0.21395E-05  3320   0.415E-02
   1 F= -.41966003E+03 E0= -.41966003E+03  d E =-.318193E-84

Cs3NO4, as DFT relaxed it:
Pbca; a 10.505, b 10.838, c 11.701, α 90.0, β 90.0, γ 90.0
Cs 8c 0.621 0.058 0.608
Cs 8c 0.045 0.109 0.343
Cs 8c 0.749 0.177 0.890
N 8c 0.410 0.219 0.883
O 8c 0.872 0.131 0.539
O 8c 0.470 0.162 0.791
O 8c 0.494 0.199 0.436
O 8c 0.304 0.215 0.345
Cs has 6 or 7 O at 2.86–3.45 Å; N has 4 O at 1.38–1.40 Å.

The relaxation of Cs3NO4 on the coarser k-mesh, printed by the script:
step   energy/eV  volume/Å³  force/(eV/Å)  pressure/GPa  cycles
   1  -961.37124   1390.863          0.08         -1.19      11
   2  -961.53766   1363.229        0.0876        -0.717      13
   3  -961.64407   1353.004        0.0593        -0.493      12
   4  -961.70796   1343.215        0.0417        -0.288      12
   5  -961.73495   1334.778        0.0405         -0.15      12
   6  -961.73871   1330.188        0.0326         0.041      12
   7  -961.74121   1332.224        0.0042        -0.062      23

VASP's OSZICAR for Cs3NO4, on the final 2×2×2 k-mesh:
       N       E                     dE             d eps       ncg     rms          rms(c)
DAV:   1    -0.961963459130E+03   -0.96196E+03   -0.15716E+01  6450   0.165E+01    0.721E+00
DAV:   2    -0.961788918808E+03    0.17454E+00   -0.10442E+00  6480   0.360E+00    0.451E+00
DAV:   3    -0.961830281739E+03   -0.41363E-01   -0.13311E+00  7545   0.287E+00    0.245E+00
DAV:   4    -0.961776362381E+03    0.53919E-01   -0.18451E-01  7545   0.159E+00    0.206E+00
DAV:   5    -0.961760327694E+03    0.16035E-01   -0.97122E-02  7815   0.800E-01    0.124E+00
DAV:   6    -0.961760182088E+03    0.14561E-03   -0.13717E-02  7545   0.380E-01    0.281E-01
DAV:   7    -0.961760275182E+03   -0.93094E-04   -0.97691E-04  7380   0.130E-01    0.167E-01
DAV:   8    -0.961760332472E+03   -0.57290E-04   -0.22356E-04  6690   0.488E-02    0.611E-02
DAV:   9    -0.961760319768E+03    0.12703E-04   -0.49405E-05  4125   0.320E-02
   1 F= -.96176032E+03 E0= -.96176032E+03  d E =-.239545E-29

N, as DFT relaxed it:
P42/mnm; a 3.963, b 3.963, c 5.140, α 90.0, β 90.0, γ 90.0
N 4f 0.902 0.902 0.000
N has 1 neighbours at 1.10 Å.

The relaxation of N on the coarser k-mesh, printed by the script:
step  energy/eV  volume/Å³  force/(eV/Å)  pressure/GPa  cycles
   1  -36.09055     89.163        0.7985          0.74       8
   2   -36.0929     87.388        0.8177         0.817       9
   3  -36.09998     82.655        0.3877         0.419       8
   4  -36.10111     82.069        0.0048        -0.115       8
   5  -36.10132     81.142        0.0217        -0.126       8
   6  -36.10168     80.093        0.0029        -0.033       7
   7  -36.10164     80.718        0.0047        -0.097       9

VASP's OSZICAR for N, on the final 8×8×7 k-mesh:
       N       E                     dE             d eps       ncg     rms          rms(c)
DAV:   1    -0.361053631911E+02   -0.36105E+02   -0.62533E-01  2880   0.129E+01    0.654E-01
DAV:   2    -0.361016075789E+02    0.37556E-02   -0.13183E-02  3856   0.107E+00    0.344E-01
DAV:   3    -0.361016013554E+02    0.62235E-05   -0.34395E-03  4232   0.624E-01    0.723E-02
DAV:   4    -0.361016443095E+02   -0.42954E-04   -0.12937E-04  4576   0.113E-01    0.242E-02
DAV:   5    -0.361016557735E+02   -0.11464E-04   -0.96922E-06  3792   0.270E-02    0.373E-03
DAV:   6    -0.361016569957E+02   -0.12222E-05   -0.75123E-07  3240   0.107E-02    0.120E-03
DAV:   7    -0.361016577175E+02   -0.72180E-06   -0.36364E-07  3216   0.700E-03
   1 F= -.36101658E+02 E0= -.36101658E+02  d E =-.258981E-11

K3NO4, as DFT relaxed it:
Pnma; a 10.814, b 7.867, c 5.616, α 90.0, β 90.0, γ 90.0
K 8d 0.643 0.493 0.679
K 4c 0.430 0.750 0.872
N 4c 0.616 0.750 0.285
O 8d 0.108 0.605 0.355
O 4c 0.227 0.750 0.092
O 4c 0.519 0.750 0.448
K has 6 or 8 O at 2.52–3.15 Å; N has 4 O at 1.39 Å.

The relaxation of K3NO4 on the coarser k-mesh, printed by the script:
step   energy/eV  volume/Å³  force/(eV/Å)  pressure/GPa  cycles
   1  -265.03813    489.823        0.0886        -0.776       8
   2  -265.07841    480.084        0.0874        -0.002      15
   3  -265.08205    477.762        0.0137        -0.057      11

VASP's OSZICAR for K3NO4, on the final 4×3×2 k-mesh:
       N       E                     dE             d eps       ncg     rms          rms(c)
DAV:   1    -0.265078577405E+03   -0.26508E+03   -0.49365E+00  4752   0.154E+01    0.235E+00
DAV:   2    -0.265083644796E+03   -0.50674E-02   -0.41620E-01  6232   0.364E+00    0.129E+00
DAV:   3    -0.265083001392E+03    0.64340E-03   -0.31485E-02  6328   0.915E-01    0.773E-01
DAV:   4    -0.265083413389E+03   -0.41200E-03   -0.35079E-03  6032   0.377E-01    0.260E-01
DAV:   5    -0.265083594785E+03   -0.18140E-03   -0.11185E-03  6288   0.151E-01    0.211E-01
DAV:   6    -0.265083658872E+03   -0.64087E-04   -0.24006E-04  5904   0.820E-02    0.711E-02
DAV:   7    -0.265083614052E+03    0.44820E-04   -0.23742E-04  5016   0.777E-02    0.105E-02
DAV:   8    -0.265083615400E+03   -0.13476E-05   -0.19916E-05  3456   0.286E-02
   1 F= -.26508362E+03 E0= -.26508362E+03  d E =-.114182E-27

KNO3, as DFT relaxed it:
R3m; a 5.428, b 5.428, c 8.353, α 90.0, β 90.0, γ 120.0
K 3a 0.333 0.667 0.673
N 3a 0.333 0.667 0.100
O 9b 0.467 0.533 0.098
K has 9 O at 2.76–2.84 Å; N has 3 O at 1.25 Å.

The relaxation of KNO3 on the coarser k-mesh, printed by the script:
step  energy/eV  volume/Å³  force/(eV/Å)  pressure/GPa  cycles
   1  -39.94736     75.228        0.1315         -0.52       7
   2  -39.95363     73.726        0.1337        -0.223       8
   3  -39.95886     71.242        0.0224         -0.06      10
   4  -39.95895     71.039         0.001        -0.095       9

VASP's OSZICAR for KNO3, on the final 6×6×6 k-mesh:
       N       E                     dE             d eps       ncg     rms          rms(c)
DAV:   1    -0.399585727637E+02   -0.39959E+02   -0.70693E-01  2048   0.130E+01    0.719E-01
DAV:   2    -0.399587800574E+02   -0.20729E-03   -0.33348E-02  3584   0.204E+00    0.623E-01
DAV:   3    -0.399586856617E+02    0.94396E-04   -0.10601E-03  3024   0.346E-01    0.230E-01
DAV:   4    -0.399587659378E+02   -0.80276E-04   -0.23388E-04  3536   0.158E-01    0.840E-02
DAV:   5    -0.399587804842E+02   -0.14546E-04   -0.29969E-05  2368   0.447E-02    0.133E-02
DAV:   6    -0.399587816601E+02   -0.11759E-05   -0.85925E-07  2464   0.121E-02
   1 F= -.39958782E+02 E0= -.39958782E+02  d E =-.283316E-32

ZnAu2O4, as DFT relaxed it:
I41/amd (origin choice 1); a 5.856, b 5.856, c 11.303, α 90.0, β 90.0, γ 90.0
Zn 4a 0.000 0.000 0.000
Au 8d 0.000 0.250 0.625
O 16h 0.773 0.000 0.652
Zn has 4 O at 1.95 Å; Au has 4 O at 2.00 Å.

The relaxation of ZnAu2O4 on the coarser k-mesh, printed by the script:
step   energy/eV  volume/Å³  force/(eV/Å)  pressure/GPa  cycles
   1  -268.08212     195.46        0.0404        -1.518      10
   2  -268.08031    191.557        0.0441        -0.127      34
   3  -268.09218    193.562        0.0064         0.074      13
   4  -268.09217    193.623        0.0006         0.098      14
   5   -268.0908    194.271        0.0151        -0.452      13
   6  -268.09217     193.82        0.0024        -0.146      14

VASP's OSZICAR for ZnAu2O4, on the final 5×5×4 k-mesh:
       N       E                     dE             d eps       ncg     rms          rms(c)
DAV:   1    -0.268094830720E+03   -0.26809E+03   -0.31934E+00 10984   0.214E+01    0.995E+00
DAV:   2    -0.268088074426E+03    0.67563E-02   -0.22841E-01 10672   0.159E+01    0.542E+00
DAV:   3    -0.268091604239E+03   -0.35298E-02   -0.40069E-02 11504   0.766E+00    0.135E+00
DAV:   4    -0.268091112196E+03    0.49204E-03   -0.90687E-03 10848   0.351E+00    0.919E-02
DAV:   5    -0.268091321210E+03   -0.20901E-03   -0.18884E-03 11528   0.397E-01    0.812E-02
DAV:   6    -0.268091375308E+03   -0.54098E-04   -0.21826E-04  8352   0.281E-01    0.720E-02
DAV:   7    -0.268091372811E+03    0.24975E-05   -0.54596E-05  7520   0.299E-01    0.382E-02
DAV:   8    -0.268091380105E+03   -0.72944E-05   -0.93285E-06  5544   0.159E-01    0.773E-03
DAV:   9    -0.268091383116E+03   -0.30109E-05   -0.32988E-06  4552   0.390E-02
   1 F= -.26809138E+03 E0= -.26809138E+03  d E =-.101108E-10

The lowest states of the two searches for CsNO2, in the potential:
group  atoms  Å³/atom  meV/atom
P21/c     16    19.45       0.0
P21/c     16    19.46       0.0
P21/c     16    19.36       0.5
P21/c     16    19.36       0.5
P21/c     16    19.70       0.7
P21/c     16    19.71       0.7
P3121     12    19.25       0.8
P3121     12    19.24       0.8
P21       24    19.24       0.9
P21       24    19.24       0.9
C2        16    19.19       1.2
P21       24    19.30       1.4

The lowest of them:
P-1; a 4.551, b 5.912, c 11.585, α 90.0, β 90.0, γ 86.9
Cs 2i 0.587 0.275 0.868
Cs 2i 0.412 0.225 0.368
N 2i 0.073 0.787 0.888
N 2i 0.926 0.714 0.387
O 2i 0.813 0.255 0.584
O 2i 0.189 0.245 0.085
O 2i 0.103 0.424 0.694
O 2i 0.897 0.076 0.194
Cs has 8 or 9 O at 3.08–3.70 Å; N has 2 O at 1.26 Å.

The lowest states of the two searches for KNO2, in the potential:
group  atoms  Å³/atom  meV/atom
P21/c     16    16.49       0.0
P21/c     16    16.49       0.0
Cm         4    17.89       1.5
Cm         4    17.89       1.5
Imm2       4    17.92       1.5
Imm2       4    17.92       1.5
Cm         4    17.82       1.5
Cm         4    17.82       1.5
P21/c     16    17.30       1.9
P21/c     16    17.30       1.9
P21/c     16    15.37       2.4
P1        12    17.93       2.5

The lowest of them:
P21/c; a 4.805, b 6.726, c 8.291, α 90.0, β 100.1, γ 90.0
K 4e 0.191 0.262 0.017
N 4e 0.318 0.888 0.776
O 4e 0.083 0.528 0.277
O 4e 0.373 0.646 0.137
K has 7 O at 2.71–2.92 Å; N has 2 O at 1.25–1.26 Å.

The lowest states of the two searches for CsAuO2, in the potential:
group  atoms  Å³/atom  meV/atom
Cmcm       8    23.55       0.0
Cmcm       8    23.54       0.0
C2/c      24    20.61       1.4
C2/c      24    20.61       1.5
Cmmm      16    23.53       2.7
Cmmm      16    23.54       2.7
Immm       8    23.51       5.4
Immm       8    23.53       5.4
Pnma      16    24.13       7.9
C2/c      24    24.11       8.4
C2/c      24    24.11       8.4
Pnma      48    24.10       8.6

The lowest of them:
Cmcm; a 4.975, b 12.626, c 5.998, α 90.0, β 90.0, γ 90.0
Cs 4c 0.500 0.696 0.250
Au 4c 0.000 0.502 0.750
O 8f 0.000 0.605 0.496
Cs has 6 O at 2.94–3.11 Å; Au has 4 O at 2.00 Å.

The lowest states of the two searches for KAuO2, in the potential:
group  atoms  Å³/atom  meV/atom
Pmmm       4    15.43       0.0
Pmmm       4    15.44       0.0
P1        24    15.57       3.1
P-1       16    15.64       4.6
Cmce      16    15.95       5.8
Cmce      16    15.95       5.8
P-1        8    15.80       7.5
P1        24    15.79       7.6
P1        24    15.78       7.6
C2/m       4    16.14      10.9
C2/m       4    16.14      10.9
Cmcm       8    18.37      13.4

The lowest of them:
Pmmm; a 2.995, b 3.547, c 5.812, α 90.0, β 90.0, γ 90.0
K 1c 0.000 0.000 0.500
Au 1e 0.000 0.500 0.000
O 2t 0.500 0.500 0.229
K has 8 O at 2.80 Å; Au has 4 O at 2.00 Å.

The lowest states of the two searches for CsH4AuO4, in the potential:
group  atoms  Å³/atom  meV/atom
C2/m      10    12.54       0.0
C2/m      10    12.53       0.0
Cmcm      20    12.54       0.0
Pban      20    12.55       0.9
Cm        20    12.53       1.0
Cm        30    12.54       1.3
Cc        20    12.54       1.4
Cmc21     20    12.53       1.8
Amm2      10    12.54       1.9
Amm2      10    12.54       1.9
Pbam      20    12.53       3.1
Ibam      20    12.53       3.1

The lowest of them:
C2/m; a 4.121, b 9.009, c 6.758, α 90.0, β 92.2, γ 90.0
Cs 2d 0.500 0.000 0.500
H 8j 0.633 0.274 0.188
Au 2a 0.000 0.000 0.000
O 8j 0.041 0.153 0.792
Cs has 12 O at 3.11–3.70 Å; H has 1 O at 0.99 Å; Au has 4 O at 1.98 Å.

The lowest states of the two searches for KH4AuO4, in the potential:
group  atoms  Å³/atom  meV/atom
C2/m      10    10.89       0.0
C2/m      10    10.90       0.0
Cmcm      20    10.89       0.1
Pban      20    10.92       2.0
Pban      20    10.92       2.0
Ibam      20    10.92       2.0
Cc        20    10.91       2.1
Amm2      10    10.91       2.9
Amm2      10    10.91       2.9
Ibam      20    10.90       3.9
P1        30    11.04       6.7
P1        20    10.86       8.7

The lowest of them:
C2/m; a 3.688, b 9.361, c 6.319, α 90.0, β 92.6, γ 90.0
K 2c 0.000 0.000 0.500
H 8j 0.620 0.221 0.205
Au 2b 0.500 0.000 0.000
O 8j 0.444 0.144 0.225
K has 8 O at 2.79–2.95 Å; H has 1 O at 0.98 Å; Au has 4 O at 1.98 Å.

The lowest states of the two searches for ZnH2AuNO6, in the potential:
group  atoms  Å³/atom  meV/atom
P-1       22    11.18       0.0
P-1       22    10.70       0.2
P1        22    11.05       2.9
Cc        22    10.80       3.3
P1        22    11.09       4.9
P-1       22    11.09      13.0
P1        44    10.80      13.5
P1        22    11.35      28.1
P1        22    10.89      28.2
Cc        22    10.80      28.3
P1        22    10.57      28.6
P1        22    11.97      29.8

The lowest of them:
P-1; a 5.770, b 5.798, c 8.221, α 78.9, β 75.1, γ 68.6
Zn 2i 0.930 0.980 0.225
H 2i 0.335 0.896 0.304
H 2i 0.372 0.554 0.777
Au 1d 0.500 0.000 0.000
Au 1c 0.000 0.500 0.000
N 2i 0.743 0.740 0.529
O 2i 0.230 0.664 0.848
O 2i 0.824 0.834 0.075
O 2i 0.780 0.952 0.473
O 2i 0.773 0.597 0.428
O 2i 0.321 0.304 0.317
O 2i 0.696 0.144 0.797
Zn has 4 O at 1.95–2.00 Å; H has 1 O at 0.97 Å; Au has 4 O at 1.96–1.99 Å; N has 3 O at 1.23–1.30 Å.

The lowest states of the two searches for Zn2H2AuNO7, in the potential:
group  atoms  Å³/atom  meV/atom
P1        26    12.48       0.0
P1        26    12.37       0.1
P1        26    12.42       0.1
P1        52    12.55       0.1
P1        26    11.84       0.2
P1        26    11.84       0.2
P1        26    12.74       0.3
P1        26    12.41       1.0
P1        52    12.85       1.0
P1        26    11.38       2.1
P1        26    11.87       3.0
P1        26    11.71       4.7

The lowest of them:
P1; a 6.090, b 7.041, c 8.789, α 112.4, β 94.1, γ 107.6
Zn 0.718 0.175 0.035
Zn 0.576 0.026 0.311
Zn 0.661 0.665 0.041
Zn 0.638 0.537 0.318
H 0.327 0.970 0.798
H 0.542 0.051 0.720
H 0.288 0.441 0.798
H 0.509 0.533 0.725
Au 0.148 0.599 0.176
Au 0.147 0.099 0.175
N 0.862 0.727 0.626
N 0.890 0.267 0.617
O 0.086 0.278 0.060
O 0.963 0.798 0.772
O 0.496 0.007 0.809
O 0.679 0.124 0.560
O 0.804 0.501 0.119
O 0.497 0.217 0.213
O 0.959 0.772 0.517
O 0.209 0.919 0.288
O 0.983 0.325 0.764
O 0.461 0.493 0.816
O 0.646 0.595 0.574
O 0.796 0.981 0.133
O 0.493 0.697 0.234
O 0.988 0.338 0.522
Zn has 4 or 5 O at 1.92–2.23 Å; H has 1 O at 0.97–0.98 Å; Au has 4 O at 1.96–1.99 Å; N has 3 O at 1.22–1.29 Å.

The lowest states of the two searches for Zn2H2AuNO6, in the potential:
group  atoms  Å³/atom  meV/atom
P1        24    11.10       0.0
P1        12    11.56       0.8
P1        12    11.56       0.8
Pc        24    11.52       1.4
P1        24    11.09       1.7
P1        24    11.13       1.8
P1        24    11.18       2.3
P1        24    11.63       2.8
P1        24    11.83       3.5
P1        12    11.65       4.5
P-1       24    12.33       4.6
P1        12    12.07       5.1

The lowest of them:
P1; a 3.155, b 8.308, c 10.315, α 87.3, β 82.4, γ 84.1
Zn 0.804 0.584 0.098
Zn 0.444 0.389 0.898
Zn 0.418 0.970 0.524
Zn 0.183 0.683 0.364
H 0.982 0.068 0.358
H 0.345 0.725 0.939
H 0.065 0.323 0.711
H 0.893 0.260 0.076
Au 0.985 0.616 0.638
Au 0.795 0.353 0.373
N 0.539 0.960 0.171
N 0.405 0.037 0.791
O 0.743 0.865 0.092
O 0.980 0.814 0.517
O 0.493 0.118 0.880
O 0.868 0.120 0.440
O 0.547 0.107 0.159
O 0.989 0.419 0.763
O 0.397 0.890 0.801
O 0.742 0.582 0.290
O 0.307 0.906 0.273
O 0.344 0.620 0.984
O 0.323 0.111 0.683
O 0.901 0.360 0.024
Zn has 4 to 6 O at 1.95–2.32 Å; H has 1 O at 0.96–0.97 Å; Au has 2 O at 2.02–2.04 Å; N has 3 O at 1.22–1.29 Å.

The lowest states of the two searches for Zn2H5NO7, in the potential:
group  atoms  Å³/atom  meV/atom
P1        15     9.34       0.0
P1        15     9.34       0.0
P1        15     9.62       1.5
P1        30     9.50       1.9
P1        15     9.37       2.6
P1        30     9.42       2.7
P1        15     9.51       2.8
P1        15     9.51       2.8
P1        15     9.63       3.0
P1        15     9.63       3.0
P1        15     9.84       6.9
P1        30     9.27       7.7

The lowest of them:
P1; a 3.205, b 5.388, c 8.404, α 104.3, β 94.0, γ 91.9
Zn 0.115 0.012 0.695
Zn 0.635 0.632 0.851
H 0.593 0.649 0.535
H 0.660 0.236 0.916
H 0.040 0.226 0.427
H 0.984 0.930 0.379
H 0.181 0.939 0.028
N 0.805 0.463 0.215
O 0.708 0.646 0.157
O 0.638 0.262 0.804
O 0.117 0.073 0.462
O 0.746 0.237 0.131
O 0.966 0.508 0.360
O 0.160 0.841 0.915
O 0.596 0.759 0.645
Zn has 4 or 6 O at 1.94–2.26 Å; H has 1 O at 0.96–0.98 Å; N has 3 O at 1.25–1.26 Å.

The lowest states of the two searches for Zn3H5NO8, in the potential:
group  atoms  Å³/atom  meV/atom
P1        17    10.60       0.0
P1        17    10.59       0.0
P1        34    10.61       1.8
P1        34    10.59       1.8
P1        17     9.79       4.0
P1        17    10.02       4.0
P1        17     9.44       4.0
P1        34     9.55       5.1
P1        17     9.64       5.5
P1        17     9.83       6.6
P1        34     9.57       7.3
P1        17    10.36       7.6

The lowest of them:
P1; a 5.479, b 5.480, c 6.910, α 91.6, β 91.2, γ 119.6
Zn 0.519 0.337 0.006
Zn 0.815 0.983 0.011
Zn 0.165 0.633 0.011
H 0.809 0.320 0.720
H 0.499 0.621 0.720
H 0.192 0.287 0.280
H 0.467 0.012 0.279
H 0.886 0.705 0.281
N 0.147 0.962 0.628
O 0.857 0.677 0.142
O 0.173 0.307 0.143
O 0.488 0.993 0.143
O 0.492 0.646 0.857
O 0.829 0.309 0.857
O 0.168 0.984 0.813
O 0.944 0.752 0.550
O 0.329 0.151 0.533
Zn has 6 O at 2.04–2.39 Å; H has 1 O at 0.96–0.97 Å; N has 3 O at 1.24–1.28 Å.
